# Thermal conductivity of the lattice: Ga2Ir3Pb3O12, polymorph S77

The DFT runs are in VASP (r²SCAN+rVV10).

The nominal charges in Ga2Ir3Pb3O12 are Ga +3, Ir +4, Pb +2 and O -2.

Thermal conductivity of the lattice of polymorph S77, from three-phonon and isotope scattering in the learned potential (phono3py, relaxation times, with the terms between branches)
| T (K) | Mean over directions (W/(m K)) | Share from coherence between branches |
| --- | --- | --- |
| 100 | 4.60 | 3% |
| 200 | 2.74 | 10% |
| 300 | 2.05 | 18% |
| 600 | 1.34 | 37% |
| 900 | 1.10 | 48% |

At 300 K, in W/(m K)
| Mean | Error bar | Along a | Along b | Along c | Mean with 30 nm grains |
| --- | --- | --- | --- | --- | --- |
| 2.1 | ±0.3 | 5.25 | 0.560 | 0.512 | 1.77 |

Sources of the error bar of S77, added in quadrature
| Source | Arithmetic | Change (W/(m K)) |
| --- | --- | --- |
| Mesh, carried on to an endless one | (2.053 − 1.994)/(∛(117/60) − 1) | 0.237 |
| Range of the constants | 1.969 − 1.994 | −0.025 |
| The potential against DFT, in the particle part | 1.673 × (0.98²/1.01^3.5 − 1) | −0.121 |
| The potential against DFT, in the coherence | 0.380 × (1/√1.01 − 1) | −0.002 |

Diffusivity κ/C and effusivity √(κC) of S77, from the mean conductivity and the harmonic heat capacity
| T (K) | κ (W/(m K)) | C (MJ/(m³ K)) | Diffusivity (mm²/s) | Effusivity (W √s/(m² K)) |
| --- | --- | --- | --- | --- |
| 100 | 4.60 | 1.15 | 4.00 | 2300 |
| 300 | 2.05 | 2.54 | 0.808 | 2280 |
| 600 | 1.34 | 3.05 | 0.441 | 2020 |

The modes of S77 at 300 K, with medians weighted by the heat carried as particles
| Median frequency (THz) | Speed (km/s) | Lifetime (ps) | Mean free path (nm) |
| --- | --- | --- | --- |
| 3.5 | 1.89 | 2.1 | 4.0 |

Anharmonicity of S77
| T (K) | Width ÷ frequency, capped at 100%, mean by heat capacity | Heat capacity in overdamped modes | Anharmonic share of the rms force |
| --- | --- | --- | --- |
| 100 | 0.9% | 0.0% | 18% |
| 300 | 2.6% | 0.0% | 22% |
| 600 | 5.0% | 0.0% | 33% |

The potential's forces over r²SCAN+rVV10's (with parallel spins, and no U), in a shaken cell of S77
| Part | Ratio | Rms miss |
| --- | --- | --- |
| Harmonic | 1.01 | 3% |
| Anharmonic | 0.98 | 8% |

Limits and warnings
The bar is the mean's alone, and covers the mesh and the range of the third-order constants, and the potential's difference from DFT. It doesn't cover the harmonic supercell's size, four-phonon scattering, the shift of frequencies with temperature or defects, which may matter more.
This is the lattice's part alone. If it is a metal, as in the DFT that relaxed it, the electrons carry heat too and scatter the phonons, and both are left out.
With the force constants interpolated between the supercell's own wave vectors, S77 has imaginary modes down to 0.97i THz, which are left out of any sum that meets them. At q = (1/2, 1/2, 0) in the conventional cell's reciprocal axes, interpolation gives 0.97i THz, and a supercell that holds that wave vector gives 0.96i THz. So the structure may distort when cold, and values that hang on the lowest modes are unsure.
The potential has no spins, so magnetic order, its heat capacity and its coupling to the lattice are left out.
For Pb in S77 58% of the rms force isn't harmonic at 600 K, so that element's motion is rough from there.
No separate long-range electric term is added to the phonons, so the splitting of longitudinal from transverse optical modes is missing at Γ and rough near it.
The values are for a perfect crystal, and assume that the phase survives at each temperature.

Wall time and hardware
The test of anharmonicity, the third-order constants and phono3py's three runs, in the learned potential, for S77 (40 atoms in the cell): 1,265 s on one H100 and 20 CPU cores, both shared with up to five other calculations.
Three self-consistent points with forces in r²SCAN+rVV10 (VASP, without symmetry), for S77 (40 atoms in the cell): 101 min on 60 CPU cores.




Further known sources of error: the mesh of k-points or wave vectors.